# Local structure and the atoms' vibrations: DyZnBi2Cl11, polymorph S70

The nominal charges in DyZnBi2Cl11 are Dy +3, Zn +2, Bi +3 and Cl -1.

Local structure and the atoms' vibrations of polymorph S70: near contacts, from the learned potential's harmonic phonons
| Pair | Contacts in the primitive cell | Mean length (Å) | Static variance (Å²) | Thermal σ² at 20 K (Å²) | At 300 K | Range of lengths (Å) | Range of σ² at 300 K |
| --- | --- | --- | --- | --- | --- | --- | --- |
| Zn–Cl | 8 | 2.298 | 0.0002 | 0.0028 | 0.0054 | 2.266 to 2.310 | 0.0048 to 0.0061 |
| Dy–Cl | 16 | 2.766 | 0.0047 | 0.0032 | 0.0090 | 2.647 to 2.855 | 0.0056 to 0.0127 |
| Bi–Cl | 28 | 2.814 | 0.0361 | 0.0037 | 0.0150 | 2.537 to 3.131 | 0.0050 to 0.0295 |

The atoms' vibrations in S70, where β is the reduced partition function ratio for a nominal isotope one unit heavier than the element's mean mass
| Element | Kinetic energy at 300 K (meV) | Mean force constant (N/m) | 1000 ln β per mass unit at 300 K | At 600 K |
| --- | --- | --- | --- | --- |
| Cl | 41.40 | 75 | 2.78 | 0.71 |
| Zn | 41.01 | 119 | 1.30 | 0.33 |
| Dy | 39.92 | 149 | 0.27 | 0.07 |
| Bi | 39.53 | 127 | 0.14 | 0.04 |

Limits and warnings
The motion is harmonic, so the peaks are symmetric. These values have no error bar of their own.
For these phonons DFT's structure of S70 was relaxed afresh in the learned potential, which changed it by 0.3% in volume and up to 0.34 Å in an atom's place. The phonons are those of the result, which can differ from the search's structure too.
With the force constants interpolated between the supercell's own wave vectors, S70 has imaginary modes down to 0.26i THz, which are left out of any sum that meets them. At q = (0, −1/2, 0) in the conventional cell's reciprocal axes, interpolation gives 0.26i THz, and a supercell that holds that wave vector gives 0.25 THz. So that mode is an artefact of the interpolation.
In S70 47% of the rms force at 600 K isn't harmonic, so its values at that temperature and above are rough.
For Bi in S70 42% of the rms force isn't harmonic at 300 K, so that element's motion is rough from there.
No separate long-range electric term is added to the phonons, so the splitting of longitudinal from transverse optical modes is missing at Γ and rough near it.
Neutrons are strongly absorbed by natural Dy, and that absorption is left out.

Wall time and hardware
The phonons, the pair distributions and the neutron spectra together, in the learned potential, for S70 (30 atoms in the cell): 25 s on one H100 and 20 CPU cores, both shared with up to five other calculations.
